# Thermoelectric transport: YMnCNO3, polymorph S3

The nominal charges in YMnCNO3 are Y +3, Mn +2, C +4, N -3 and O -2.

Seebeck coefficient from the bands alone at 300 K, by net doping, for S3 with a gap of 2.86 eV, in μV/K (VASP, r²SCAN+U without spin–orbit coupling; BoltzTraP2; ± is the largest change with a tenth of the k-points left out)
| State | Carriers | 10¹⁸ per cm³ | 10¹⁹ | 10²⁰ | 10¹⁹, with the rate following the density of states |
| --- | --- | --- | --- | --- | --- |
| S3 | holes (too heavy for band transport) | +740 | +542 ± 1 | +344 | +522 |
| S3 | electrons | −515 | −319 ± 1 | −139 | −255 |

Spins
U − J is 1.8 eV on Mn d, as fixed by matching HSE06's moment in this compound. The moments were started opposed, as in the lowest of the calculated orders, and the cell ended with 0.0 μB. That state is kept at every temperature.

No power factor or zT
Neither is given for holes and electrons, since their scattering wasn't calculated.
